# Local structure and the atoms' vibrations: Os5Pd3, polymorph S6

Os5Pd3 is treated as an alloy, with no charges.

Local structure and the atoms' vibrations of polymorph S6: near contacts, from the learned potential's harmonic phonons
| Pair | Contacts in the primitive cell | Mean length (Å) | Static variance (Å²) | Thermal σ² at 20 K (Å²) | At 300 K | Range of lengths (Å) | Range of σ² at 300 K |
| --- | --- | --- | --- | --- | --- | --- | --- |
| Pd–Pd | 33 | 2.750 | 0.0004 | 0.0019 | 0.0057 | 2.732 to 2.784 | 0.0047 to 0.0063 |
| Pd–Os | 6 | 2.751 | 0.0000 | 0.0015 | 0.0043 | 2.748 to 2.753 | 0.0042 to 0.0043 |
| Os–Os | 57 | 2.702 | 0.0011 | 0.0010 | 0.0027 | 2.640 to 2.732 | 0.0024 to 0.0040 |

The atoms' vibrations in S6, where β is the reduced partition function ratio for a nominal isotope one unit heavier than the element's mean mass
| Element | Kinetic energy at 300 K (meV) | Mean force constant (N/m) | 1000 ln β per mass unit at 300 K | At 600 K |
| --- | --- | --- | --- | --- |
| Pd | 40.67 | 161 | 0.68 | 0.17 |
| Os | 40.87 | 320 | 0.42 | 0.11 |

Limits and warnings
The motion is harmonic, so the peaks are symmetric. These values have no error bar of their own.

Wall time and hardware
The phonons, the pair distributions and the neutron spectra together, in the learned potential, for S6 (16 atoms in the cell): 28 s on one H100 and 20 CPU cores, both shared with up to five other calculations.
